# Searches of neighbouring compositions: Ga2Ir3Pb3O12

DFT here is VASP in r²SCAN+rVV10. “The potential” is a learned interatomic potential.

Ga2Pb2O5, as DFT relaxed it:
C2/c; a 19.132, b 5.128, c 5.314, α 90.0, β 100.8, γ 90.0
Ga 8f 0.040 0.753 0.501
Pb 8f 0.332 0.253 0.316
O 4e 0.000 0.553 0.750
O 8f 0.443 0.598 0.844
O 8f 0.138 0.347 0.067
Ga has 6 O at 1.92–2.10 Å; Pb has 3 O at 2.21–2.28 Å.

The relaxation of Ga2Pb2O5 on the coarser k-mesh, printed by the script:
step   energy/eV  volume/Å³  force/(eV/Å)  pressure/GPa  cycles
   1  -354.84472    253.835        0.4355         2.198      18
   2  -354.84119    258.931         0.427         1.378      24
   3  -354.88506    256.405        0.0192        -0.065      14
   4  -354.88583    256.019        0.0079        -0.014      25

VASP's OSZICAR for Ga2Pb2O5, on the final 5×5×3 k-mesh:
       N       E                     dE             d eps       ncg     rms          rms(c)
DAV:   1    -0.354880277595E+03   -0.35488E+03   -0.34219E+00 11712   0.164E+01    0.198E+00
DAV:   2    -0.354873714586E+03    0.65630E-02   -0.75647E-01 15072   0.792E+00    0.198E+00
DAV:   3    -0.354890960895E+03   -0.17246E-01   -0.15474E-01 16008   0.207E+00    0.252E+00
DAV:   4    -0.354896750269E+03   -0.57894E-02   -0.31847E-02 15608   0.158E+00    0.433E+00
DAV:   5    -0.354892531079E+03    0.42192E-02   -0.76012E-02 14504   0.245E+00    0.745E-01
DAV:   6    -0.354893165003E+03   -0.63392E-03   -0.16580E-02 16112   0.802E-01    0.689E-01
DAV:   7    -0.354892548192E+03    0.61681E-03   -0.60621E-03 16672   0.323E-01    0.531E-01
DAV:   8    -0.354891707741E+03    0.84045E-03   -0.24988E-03 16272   0.287E-01    0.148E-01
DAV:   9    -0.354891390994E+03    0.31675E-03   -0.92524E-04 15000   0.123E-01    0.592E-02
DAV:  10    -0.354891187777E+03    0.20322E-03   -0.32297E-04 12424   0.776E-02    0.132E-02
DAV:  11    -0.354891319276E+03   -0.13150E-03   -0.90702E-05 11336   0.477E-02    0.822E-02
DAV:  12    -0.354890918999E+03    0.40028E-03   -0.76895E-05 10832   0.465E-02    0.906E-02
DAV:  13    -0.354891214268E+03   -0.29527E-03   -0.25343E-05  9336   0.464E-02    0.856E-02
DAV:  14    -0.354891075906E+03    0.13836E-03   -0.33019E-06  6800   0.174E-02    0.672E-03
DAV:  15    -0.354891107638E+03   -0.31731E-04   -0.20190E-06  6840   0.153E-02    0.254E-02
DAV:  16    -0.354891088233E+03    0.19404E-04   -0.14663E-06  6816   0.108E-02    0.145E-02
DAV:  17    -0.354891060989E+03    0.27244E-04   -0.11911E-06  6840   0.110E-02    0.786E-04
DAV:  18    -0.354891070036E+03   -0.90470E-05   -0.95608E-07  6816   0.839E-03    0.556E-03
DAV:  19    -0.354891066943E+03    0.30930E-05   -0.83426E-07  6840   0.862E-03
   1 F= -.35489107E+03 E0= -.35489107E+03  d E =-.685343E-22

GaIr3Pb4O13, as DFT relaxed it:
C2; a 10.205, b 10.232, c 10.216, α 90.0, β 90.4, γ 90.0
Ga 4c 0.622 0.874 0.877
Ir 4c 0.625 0.375 0.375
Ir 4c 0.624 0.125 0.625
Ir 4c 0.874 0.123 0.875
Pb 4c 0.623 0.878 0.367
Pb 4c 0.627 0.113 0.122
Pb 4c 0.371 0.630 0.366
Pb 4c 0.867 0.874 0.121
O 4c 0.703 0.249 0.500
O 4c 0.297 0.747 0.998
O 4c 0.499 0.251 0.301
O 4c 0.503 0.748 0.205
O 2a 0.500 0.547 0.000
O 2b 0.500 0.449 0.500
O 4c 0.051 0.998 0.248
O 4c 0.250 0.001 0.449
O 4c 0.748 0.198 0.752
O 4c 0.252 0.801 0.254
O 2b 0.500 0.753 0.500
O 2b 0.500 0.046 0.500
O 2a 0.500 0.950 0.000
O 4c 0.549 0.001 0.747
O 4c 0.753 0.998 0.951
O 2a 0.500 0.247 0.000
Ga has 6 O at 1.94–2.00 Å; Ir has 6 O at 1.94–1.98 Å; Pb has 7 O at 2.25–2.67 Å.

The relaxation of GaIr3Pb4O13 on the coarser k-mesh, printed by the script:
step   energy/eV  volume/Å³  force/(eV/Å)  pressure/GPa  cycles
   1  -985.02388      527.8        0.2396         1.808      24
   2  -985.07043    532.645        0.0293         0.187      17
   3  -985.07085    533.389        0.0057        -0.104      19

VASP's OSZICAR for GaIr3Pb4O13, on the final 5×5×4 k-mesh:
       N       E                     dE             d eps       ncg     rms          rms(c)
DAV:   1    -0.986455905881E+03   -0.98646E+03   -0.10836E+01 23272   0.175E+01    0.179E+01
DAV:   2    -0.993346227689E+03   -0.68903E+01   -0.35399E+01 28560   0.217E+01    0.433E+01
DAV:   3    -0.985371030526E+03    0.79752E+01   -0.26757E+01 28760   0.122E+01    0.183E+01
DAV:   4    -0.985227724051E+03    0.14331E+00   -0.18289E+00 27992   0.446E+00    0.943E+00
DAV:   5    -0.985088612095E+03    0.13911E+00   -0.76919E-01 30024   0.295E+00    0.618E+00
DAV:   6    -0.985109665208E+03   -0.21053E-01   -0.19295E-01 29320   0.158E+00    0.495E+00
DAV:   7    -0.985122824263E+03   -0.13159E-01   -0.88509E-02 29992   0.158E+00    0.211E+00
DAV:   8    -0.985099401908E+03    0.23422E-01   -0.55128E-02 29616   0.124E+00    0.890E-01
DAV:   9    -0.985102802556E+03   -0.34006E-02   -0.10954E-02 30440   0.375E-01    0.100E+00
DAV:  10    -0.985103354395E+03   -0.55184E-03   -0.16759E-03 31424   0.201E-01    0.132E+00
DAV:  11    -0.985102220850E+03    0.11335E-02   -0.37561E-03 29264   0.350E-01    0.586E-01
DAV:  12    -0.985101983916E+03    0.23693E-03   -0.11526E-03 30520   0.155E-01    0.505E-01
DAV:  13    -0.985101732934E+03    0.25098E-03   -0.35910E-04 26656   0.572E-02    0.473E-01
DAV:  14    -0.985101743724E+03   -0.10790E-04   -0.80127E-05 22008   0.377E-02
   1 F= -.98510174E+03 E0= -.98506435E+03  d E =-.747928E-01

IrPb2O4, as DFT relaxed it:
Pbam; a 7.421, b 9.245, c 6.409, α 90.0, β 90.0, γ 90.0
Ir 4f 0.500 0.000 0.749
Pb 4h 0.124 0.169 0.500
Pb 4g 0.590 0.676 0.000
O 4g 0.619 0.092 0.000
O 4h 0.633 0.082 0.500
O 8i 0.335 0.171 0.748
Ir has 6 O at 2.00–2.03 Å; Pb has 3 or 4 O at 2.22–2.64 Å.

The relaxation of IrPb2O4 on the coarser k-mesh, printed by the script:
step   energy/eV  volume/Å³  force/(eV/Å)  pressure/GPa  cycles
   1  -778.18564    439.101        0.2707         1.432      22
   2  -778.19431    445.107        0.2769          0.78      24
   3  -778.24921    443.429        0.0403         0.067      21
   4  -778.25956    442.312        0.0321         0.068      25
   5  -778.27284    440.275        0.0576         0.179      34
   6  -778.27834    439.316        0.0402        -0.099      14
   7  -778.27924    439.686        0.0135        -0.099      15

VASP's OSZICAR for IrPb2O4, on the final 5×5×4 k-mesh:
       N       E                     dE             d eps       ncg     rms          rms(c)
DAV:   1     0.781744695506E+04    0.78174E+04   -0.13699E+05 26478   0.295E+03
DAV:   2     0.179914067775E+04   -0.60183E+04   -0.55995E+04 23992   0.123E+03
DAV:   3    -0.372268144160E+03   -0.21714E+04   -0.20423E+04 26186   0.671E+02
DAV:   4    -0.864297883847E+03   -0.49203E+03   -0.46065E+03 34308   0.376E+02
DAV:   5    -0.918480415211E+03   -0.54183E+02   -0.50016E+02 35336   0.125E+02
DAV:   6    -0.922723924109E+03   -0.42435E+01   -0.39500E+01 35824   0.320E+01    0.126E+02
DAV:   7    -0.774265816841E+03    0.14846E+03   -0.11559E+02 31792   0.493E+01    0.947E+01
DAV:   8    -0.777195225329E+03   -0.29294E+01   -0.29615E+01 35800   0.256E+01    0.674E+01
DAV:   9    -0.778028375058E+03   -0.83315E+00   -0.39802E+00 36048   0.103E+01    0.453E+01
DAV:  10    -0.778068282297E+03   -0.39907E-01   -0.31707E+00 34392   0.102E+01    0.108E+01
DAV:  11    -0.778228749732E+03   -0.16047E+00   -0.12786E+00 33856   0.717E+00    0.611E+00
DAV:  12    -0.778263246618E+03   -0.34497E-01   -0.31617E-01 36304   0.304E+00    0.139E+00
DAV:  13    -0.778270452427E+03   -0.72058E-02   -0.27791E-02 33960   0.918E-01    0.959E-01
DAV:  14    -0.778273669041E+03   -0.32166E-02   -0.87250E-03 35128   0.503E-01    0.309E-01
DAV:  15    -0.778274057518E+03   -0.38848E-03   -0.10483E-03 34488   0.194E-01    0.229E-01
DAV:  16    -0.778274525073E+03   -0.46756E-03   -0.65448E-04 33744   0.145E-01    0.197E-01
DAV:  17    -0.778274849225E+03   -0.32415E-03   -0.24794E-04 30112   0.749E-02    0.178E-01
DAV:  18    -0.778275253944E+03   -0.40472E-03   -0.38566E-04 29544   0.876E-02    0.209E-01
DAV:  19    -0.778275958863E+03   -0.70492E-03   -0.72098E-04 30232   0.112E-01    0.262E-01
DAV:  20    -0.778273341154E+03    0.26177E-02   -0.39410E-03 28744   0.273E-01    0.131E-01
DAV:  21    -0.778273344085E+03   -0.29307E-05   -0.30668E-03 32776   0.201E-01    0.111E-01
DAV:  22    -0.778274135470E+03   -0.79139E-03   -0.66641E-04 25104   0.112E-01    0.120E-01
DAV:  23    -0.778274017399E+03    0.11807E-03   -0.46129E-04 26680   0.995E-02    0.548E-02
DAV:  24    -0.778274123004E+03   -0.10561E-03   -0.24539E-04 29256   0.591E-02    0.474E-02
DAV:  25    -0.778274150428E+03   -0.27424E-04   -0.30897E-05 16104   0.309E-02    0.433E-02
DAV:  26    -0.778274125170E+03    0.25258E-04   -0.23027E-05 13896   0.399E-02    0.310E-02
DAV:  27    -0.778274116109E+03    0.90604E-05   -0.44676E-05 18592   0.312E-02    0.836E-03
DAV:  28    -0.778274120153E+03   -0.40433E-05   -0.11137E-05 11112   0.223E-02
   1 F= -.77827412E+03 E0= -.77824044E+03  d E =-.673525E-01  mag=     0.0022

GaIrO3, as DFT relaxed it:
P63/mmc; a 3.237, b 3.237, c 11.544, α 90.0, β 90.0, γ 120.0
Ga 2c 0.333 0.667 0.250
Ir 2a 0.000 0.000 0.500
O 4f 0.667 0.333 0.578
O 2d 0.333 0.667 0.750
Ga has 5 O at 1.87–1.99 Å; Ir has 6 O at 2.07 Å.

The relaxation of GaIrO3 on the coarser k-mesh, printed by the script:
step   energy/eV  volume/Å³  force/(eV/Å)  pressure/GPa  cycles
   1  -175.80229    104.027        0.1996         1.865      11
   2  -175.81738    104.719        0.0128        -0.026      10

VASP's OSZICAR for GaIrO3, on the final 8×8×2 k-mesh:
       N       E                     dE             d eps       ncg     rms          rms(c)
DAV:   1    -0.175842803586E+03   -0.17584E+03   -0.29571E+00  3512   0.150E+01    0.576E+00
DAV:   2    -0.175817286263E+03    0.25517E-01   -0.22637E-01  4232   0.459E+00    0.509E+00
DAV:   3    -0.175818750472E+03   -0.14642E-02   -0.35783E-02  4160   0.147E+00    0.319E+00
DAV:   4    -0.175818965830E+03   -0.21536E-03   -0.76851E-03  4192   0.669E-01    0.868E-01
DAV:   5    -0.175818231320E+03    0.73451E-03   -0.23626E-03  3728   0.450E-01    0.417E-01
DAV:   6    -0.175817604957E+03    0.62636E-03   -0.41792E-04  4088   0.207E-01    0.132E-01
DAV:   7    -0.175817662034E+03   -0.57077E-04   -0.54782E-05  3544   0.595E-02    0.157E-02
DAV:   8    -0.175817651773E+03    0.10261E-04   -0.83141E-06  2504   0.216E-02    0.392E-03
DAV:   9    -0.175817658775E+03   -0.70025E-05   -0.14902E-06  2144   0.117E-02    0.551E-03
DAV:  10    -0.175817652139E+03    0.66361E-05   -0.41904E-07  1984   0.638E-03    0.176E-03
DAV:  11    -0.175817654417E+03   -0.22777E-05   -0.17470E-07  1952   0.450E-03
   1 F= -.17581765E+03 E0= -.17581765E+03  d E =-.121683E-12

PbO, as DFT relaxed it:
P4/nmm (origin choice 1); a 3.985, b 3.985, c 5.025, α 90.0, β 90.0, γ 90.0
Pb 2c 0.500 0.000 0.236
O 2a 0.500 0.500 0.000
Pb has 4 O at 2.32 Å.

The relaxation of PbO on the coarser k-mesh, printed by the script:
step   energy/eV  volume/Å³  force/(eV/Å)  pressure/GPa  cycles
   1  -127.69711     84.921        0.1228        -0.824       8
   2   -127.7068     83.228        0.1306        -0.402      10
   3  -127.71627     79.609        0.0481         0.247      10
   4  -127.71657     79.813        0.0018         0.007      11

VASP's OSZICAR for PbO, on the final 6×6×5 k-mesh:
       N       E                     dE             d eps       ncg     rms          rms(c)
DAV:   1    -0.127782765926E+03   -0.12778E+03   -0.16720E+00  4128   0.115E+01    0.154E+00
DAV:   2    -0.127721828165E+03    0.60938E-01   -0.56727E-01  5248   0.476E+00    0.696E-01
DAV:   3    -0.127719608895E+03    0.22193E-02   -0.31322E-02  4032   0.145E+00    0.335E-01
DAV:   4    -0.127719691558E+03   -0.82663E-04   -0.67646E-03  4784   0.773E-01    0.940E-02
DAV:   5    -0.127719535563E+03    0.15600E-03   -0.10456E-03  4816   0.357E-01    0.335E-02
DAV:   6    -0.127719552171E+03   -0.16609E-04   -0.11076E-04  4112   0.795E-02    0.119E-02
DAV:   7    -0.127719550928E+03    0.12431E-05   -0.59169E-06  4224   0.252E-02    0.138E-03
DAV:   8    -0.127719551573E+03   -0.64425E-06   -0.41376E-07  2656   0.421E-03
   1 F= -.12771955E+03 E0= -.12771955E+03  d E =-.124709E-24

Pb3O4, as DFT relaxed it:
P42/mbc; a 8.821, b 8.821, c 6.608, α 90.0, β 90.0, γ 90.0
Pb 8h 0.161 0.856 0.500
Pb 4d 0.000 0.500 0.750
O 8h 0.863 0.406 0.500
O 8g 0.172 0.328 0.750
Pb has 3 or 6 O at 2.15–2.33 Å.

The relaxation of Pb3O4 on the coarser k-mesh, printed by the script:
step   energy/eV  volume/Å³  force/(eV/Å)  pressure/GPa  cycles
   1  -792.21768    529.253        0.0635        -1.133       9
   2  -792.27218    518.736         0.067        -0.239      11
   3  -792.28348    514.179        0.0127         0.021      11

VASP's OSZICAR for Pb3O4, on the final 4×3×3 k-mesh:
       N       E                     dE             d eps       ncg     rms          rms(c)
DAV:   1    -0.792292449395E+03   -0.79229E+03   -0.42459E+00  3940   0.185E+01    0.176E+00
DAV:   2    -0.792299025185E+03   -0.65758E-02   -0.68682E-01  5200   0.450E+00    0.923E-01
DAV:   3    -0.792303812054E+03   -0.47869E-02   -0.57298E-02  5504   0.125E+00    0.496E-01
DAV:   4    -0.792305543619E+03   -0.17316E-02   -0.11753E-02  5424   0.115E+00    0.182E-01
DAV:   5    -0.792305218675E+03    0.32494E-03   -0.21480E-03  5676   0.364E-01    0.432E-02
DAV:   6    -0.792305255480E+03   -0.36805E-04   -0.56985E-04  5392   0.149E-01    0.200E-02
DAV:   7    -0.792305257233E+03   -0.17535E-05   -0.32141E-05  2964   0.548E-02
   1 F= -.79230526E+03 E0= -.79230526E+03  d E =-.435818E-48

Ir2Pb2O7, as DFT relaxed it:
Fd-3m (origin choice 1); a 10.245, b 10.245, c 10.245, α 90.0, β 90.0, γ 90.0
Ir 16d 0.375 0.625 0.375
Pb 16c 0.375 0.125 0.375
O 48f 0.205 0.000 0.500
O 8a 0.250 0.250 0.250
Ir has 6 O at 1.99 Å; Pb has 8 O at 2.22–2.51 Å.

The relaxation of Ir2Pb2O7 on the coarser k-mesh, printed by the script:
step   energy/eV  volume/Å³  force/(eV/Å)  pressure/GPa  cycles
   1  -538.62596    273.393        0.1425        -2.625       9
   2  -538.68621     268.75         0.011        -0.216      13
   3  -538.81981     268.75        0.0864        -0.305      10
   4  -538.82469    268.848        0.0084          0.07      14

VASP's OSZICAR for Ir2Pb2O7, on the final 4×4×4 k-mesh:
       N       E                     dE             d eps       ncg     rms          rms(c)
DAV:   1    -0.538866088221E+03   -0.53887E+03   -0.41187E+00  3072   0.162E+01    0.644E+00
DAV:   2    -0.538844397177E+03    0.21691E-01   -0.50260E-01  3544   0.704E+00    0.635E+00
DAV:   3    -0.538821082069E+03    0.23315E-01   -0.15384E-01  3808   0.254E+00    0.533E+00
DAV:   4    -0.538826588424E+03   -0.55064E-02   -0.39463E-02  3720   0.126E+00    0.131E+00
DAV:   5    -0.538825253053E+03    0.13354E-02   -0.97926E-03  3864   0.830E-01    0.354E-01
DAV:   6    -0.538824699043E+03    0.55401E-03   -0.14799E-03  3536   0.291E-01    0.415E-01
DAV:   7    -0.538824699384E+03   -0.34112E-06   -0.18938E-04  3536   0.747E-02    0.190E-01
DAV:   8    -0.538824695321E+03    0.40630E-05   -0.20258E-05  2184   0.473E-02
   1 F= -.53882470E+03 E0= -.53882470E+03  d E =-.480632E-09

IrO2, as DFT relaxed it:
P42/mnm; a 4.474, b 4.474, c 3.161, α 90.0, β 90.0, γ 90.0
Ir 2a 0.500 0.500 0.500
O 4f 0.691 0.691 0.000
Ir has 6 O at 1.95–1.99 Å.

The relaxation of IrO2 on the coarser k-mesh, printed by the script:
step   energy/eV  volume/Å³  force/(eV/Å)  pressure/GPa  cycles
   1  -134.26151     63.982        0.1291        -3.195      30
   2  -134.26945     63.284        0.0069         0.023      11

VASP's OSZICAR for IrO2, on the final 11×8×8 k-mesh:
       N       E                     dE             d eps       ncg     rms          rms(c)
DAV:   1     0.747653878862E+03    0.74765E+03   -0.39004E+04 15968   0.165E+03
DAV:   2    -0.108244990824E+03   -0.85590E+03   -0.78937E+03 20520   0.787E+02
DAV:   3    -0.168968589591E+03   -0.60724E+02   -0.58565E+02 23240   0.205E+02
DAV:   4    -0.170697265900E+03   -0.17287E+01   -0.17150E+01 21480   0.395E+01
DAV:   5    -0.170749073730E+03   -0.51808E-01   -0.51744E-01 21992   0.757E+00
DAV:   6    -0.170750761435E+03   -0.16877E-02   -0.16868E-02 22216   0.125E+00    0.961E+01
DAV:   7    -0.133854853542E+03    0.36896E+02   -0.11362E+01 19332   0.220E+01    0.634E+01
DAV:   8    -0.134528466793E+03   -0.67361E+00   -0.10607E+01 23800   0.320E+01    0.434E+01
DAV:   9    -0.134899418263E+03   -0.37095E+00   -0.84269E-01 20792   0.647E+00    0.468E+01
DAV:  10    -0.134568228604E+03    0.33119E+00   -0.28035E-01 22896   0.674E+00    0.370E+01
DAV:  11    -0.134144566591E+03    0.42366E+00   -0.89941E-01 23360   0.114E+01    0.222E+01
DAV:  12    -0.134270328087E+03   -0.12576E+00   -0.11789E-01 17668   0.257E+00    0.115E+01
DAV:  13    -0.134281623816E+03   -0.11296E-01   -0.43063E-02 23108   0.229E+00    0.600E+00
DAV:  14    -0.134280180006E+03    0.14438E-02   -0.11808E-02 23372   0.830E-01    0.353E+00
DAV:  15    -0.134282714175E+03   -0.25342E-02   -0.25483E-03 22232   0.543E-01    0.475E+00
DAV:  16    -0.134284834267E+03   -0.21201E-02   -0.17892E-03 21080   0.411E-01    0.152E+00
DAV:  17    -0.134285180102E+03   -0.34583E-03   -0.35537E-04 21396   0.165E-01    0.258E-01
DAV:  18    -0.134285260196E+03   -0.80095E-04   -0.20379E-04 22832   0.125E-01    0.460E-01
DAV:  19    -0.134285469271E+03   -0.20907E-03   -0.35858E-04 21788   0.166E-01    0.204E-01
DAV:  20    -0.134285507321E+03   -0.38049E-04   -0.31524E-05 18564   0.453E-02    0.637E-02
DAV:  21    -0.134285514848E+03   -0.75276E-05   -0.19853E-05 23184   0.409E-02    0.492E-02
DAV:  22    -0.134285517784E+03   -0.29356E-05   -0.37482E-06 10484   0.216E-02    0.326E-02
DAV:  23    -0.134285519101E+03   -0.13172E-05   -0.37721E-06 11384   0.173E-02
   1 F= -.13428552E+03 E0= -.13427856E+03  d E =-.139256E-01  mag=    -0.0013

The lowest states of the two searches for IrPbO3, in the potential:
group  atoms  Å³/atom  meV/atom
Fd-3m     20    13.27       0.0
Fd-3m     20    13.27       0.0
P21/c     20    12.80      10.0
Cmcm      10    12.43      17.7
Cmcm      10    12.43      17.7
C2/m      20    12.63      19.1
Pmmn      20    12.53      25.4
Cmm2      10    12.53      25.6
Ima2      20    12.78      25.7
Imm2      20    13.15      28.0
Imm2      20    13.15      28.0
Pnma      20    12.89      31.8

The lowest of them:
Fd-3m (origin choice 1); a 10.202, b 10.202, c 10.202, α 90.0, β 90.0, γ 90.0
Ir 16d 0.125 0.625 0.125
Pb 16c 0.125 0.125 0.125
O 48f 0.048 0.750 0.250
Ir has 6 O at 1.97 Å; Pb has 6 O at 2.53 Å.

The lowest states of the two searches for GaIr3Pb4O13, in the potential:
group  atoms  Å³/atom  meV/atom
C2        42    12.57       0.0
Cc        42    12.55       1.3
Cm        42    12.56       2.5
R3m       21    12.54       4.7
R3m       21    12.54       4.7
Cm        42    12.59      22.1
P1        42    12.47      30.3
P1        42    12.86      43.3
C2        42    12.44      45.1
P1        42    12.59      45.4
Cc        42    12.65      45.8
P1        42    12.84      49.4

The lowest of them:
C2; a 10.177, b 10.189, c 10.180, α 90.0, β 90.2, γ 90.0
Ga 4c 0.622 0.874 0.877
Ir 4c 0.625 0.374 0.375
Ir 4c 0.624 0.125 0.625
Ir 4c 0.874 0.124 0.875
Pb 4c 0.623 0.878 0.368
Pb 4c 0.626 0.112 0.122
Pb 4c 0.372 0.630 0.366
Pb 4c 0.868 0.874 0.121
O 4c 0.704 0.249 0.500
O 4c 0.297 0.748 0.997
O 4c 0.500 0.250 0.299
O 4c 0.502 0.748 0.205
O 2a 0.500 0.546 0.000
O 2b 0.500 0.450 0.500
O 4c 0.051 0.998 0.248
O 4c 0.250 0.000 0.450
O 4c 0.748 0.199 0.751
O 4c 0.252 0.801 0.254
O 2b 0.500 0.753 0.500
O 2b 0.500 0.045 0.500
O 2a 0.500 0.952 0.000
O 4c 0.549 0.000 0.747
O 4c 0.753 0.998 0.951
O 2a 0.500 0.246 0.000
Ga has 6 O at 1.94–1.99 Å; Ir has 6 O at 1.94–1.97 Å; Pb has 7 O at 2.24–2.67 Å.

The lowest states of the two searches for GaIrPb2O6, in the potential:
group  atoms  Å³/atom  meV/atom
P21       20    12.62       0.0
P21       20    12.62       0.0
Pc        20    12.66       5.0
P-31c     20    15.27      10.1
P-31c     20    15.27      10.1
P312      20    15.29      10.6
P312      20    15.29      10.6
R3        10    15.29      10.6
R3        10    15.29      10.6
P-31c     20    15.31      11.0
P-1       20    14.46      11.4
P1        20    14.03      17.2

The lowest of them:
P21; a 7.221, b 5.204, c 7.224, α 90.0, β 111.6, γ 90.0
Ga 2a 0.588 0.692 0.873
Ir 2a 0.429 0.197 0.642
Pb 2a 0.877 0.200 0.107
Pb 2a 0.877 0.167 0.610
O 2a 0.433 0.374 0.393
O 2a 0.144 0.298 0.994
O 2a 0.839 0.583 0.500
O 2a 0.328 0.525 0.704
O 2a 0.685 0.360 0.792
O 2a 0.548 0.518 0.108
Ga has 6 O at 1.90–2.10 Å; Ir has 6 O at 1.92–2.03 Å; Pb has 4 or 5 O at 2.20–2.70 Å.

The lowest states of the two searches for Ga2Ir2Pb4O13, in the potential:
group  atoms  Å³/atom  meV/atom
P1        42    12.49       0.0
Cc        42    12.48       2.2
Cc        42    12.47       2.8
P1        42    12.53       3.6
P1        42    12.52       5.0
P1        42    12.49       5.4
P1        42    12.55       6.0
Cm        42    12.46       6.1
P1        42    12.47       6.3
Cm        21    12.51       7.0
Cc        42    12.50       7.1
P1        42    12.48       7.5

The lowest of them:
P1; a 7.159, b 7.178, c 10.213, α 89.5, β 88.9, γ 89.5
Ga 0.756 0.007 0.848
Ga 0.025 0.779 0.613
Ga 0.255 0.005 0.851
Ga 0.737 0.487 0.323
Ir 0.005 0.271 0.601
Ir 0.499 0.747 0.092
Ir 0.238 0.504 0.336
Ir 0.498 0.250 0.091
Pb 0.507 0.825 0.616
Pb 0.724 0.006 0.342
Pb 0.515 0.291 0.574
Pb 0.234 0.991 0.359
Pb 0.996 0.242 0.084
Pb 0.259 0.507 0.841
Pb 0.995 0.752 0.093
Pb 0.760 0.519 0.833
O 0.221 0.809 0.724
O 0.802 0.230 0.724
O 0.991 0.000 0.224
O 0.998 0.017 0.520
O 0.508 0.006 0.790
O 0.805 0.808 0.716
O 0.806 0.346 0.477
O 0.200 0.215 0.719
O 0.993 0.503 0.967
O 0.501 0.999 0.165
O 0.496 0.513 0.410
O 0.154 0.708 0.453
O 0.002 0.002 0.931
O 0.707 0.280 0.215
O 0.284 0.708 0.214
O 0.519 0.534 0.707
O 0.509 0.500 0.013
O 0.709 0.711 0.220
O 0.294 0.304 0.215
O 0.290 0.213 0.975
O 0.713 0.784 0.971
O 0.996 0.500 0.253
O 0.009 0.515 0.681
O 0.293 0.786 0.974
O 0.712 0.213 0.972
O 0.194 0.311 0.466
Ga has 5 or 6 O at 1.84–2.06 Å; Ir has 6 O at 1.90–2.03 Å; Pb has 4 to 8 O at 2.17–2.62 Å.

The lowest states of the two searches for IrPb2O4, in the potential:
group    atoms  Å³/atom  meV/atom
Pbam        28    15.68       0.0
Pbam        28    15.69       0.0
P42/mbc     28    16.12       3.8
P42/mbc     28    16.11       3.8
C2/m        28    15.35      15.9
C2/m        28    15.35      15.9
Pbam        42    15.36      18.9
Pbam        42    15.36      18.9
Pnma        28    15.02      23.9
Pc          42    14.96      24.1
P21/c       14    14.86      24.4
P21/c       14    14.86      24.4

The lowest of them:
Pbam; a 7.631, b 9.110, c 6.316, α 90.0, β 90.0, γ 90.0
Ir 4f 0.500 0.000 0.749
Pb 4h 0.131 0.165 0.500
Pb 4g 0.603 0.674 0.000
O 4g 0.614 0.100 0.000
O 4h 0.631 0.087 0.500
O 8i 0.333 0.168 0.749
Ir has 6 O at 1.99–2.02 Å; Pb has 3 O at 2.20–2.27 Å.

The lowest states of the two searches for Ir2PbO5, in the potential:
group  atoms  Å³/atom  meV/atom
P-1       16    12.12       0.0
P-1       16    12.12       0.0
P-1       16    11.53      17.3
P-1       16    11.53      17.4
C2/c      16    11.55      17.8
P-1       32    11.76      28.2
P-1       32    12.33      30.9
P1        32    12.12      32.3
P1        32    11.69      32.4
P1        32    12.07      46.0
P-1       16    13.97      51.1
P-1       16    12.02      53.0

The lowest of them:
P-1; a 5.662, b 6.393, c 6.427, α 103.8, β 99.0, γ 116.0
Ir 1d 0.500 0.000 0.000
Ir 1g 0.000 0.500 0.500
Ir 2i 0.660 0.900 0.495
Pb 2i 0.828 0.661 0.986
O 2i 0.007 0.209 0.555
O 2i 0.591 0.822 0.175
O 2i 0.747 0.954 0.825
O 2i 0.662 0.416 0.578
O 2i 0.183 0.673 0.824
Ir has 4 or 6 O at 1.91–2.01 Å; Pb has 8 O at 2.34–2.75 Å; Ir–Ir contacts of 2.64 Å.

The lowest states of the two searches for Ir3PbO6, in the potential:
group  atoms  Å³/atom  meV/atom
Cmmm      10    11.83       0.0
Cmmm      10    11.83       0.0
P2/m      30    11.85       3.2
P2/m      20    11.85       4.8
P2/m      20    11.81       9.6
P2/m      20    11.81       9.6
Pmn21     20    11.83       9.9
P21/m     20    11.81      11.1
P21/m     20    11.81      11.1
P2/m      10    11.80      11.5
P2/m      10    11.80      11.5
R-3m      10    11.34      32.2

The lowest of them:
Cmmm; a 7.228, b 10.347, c 3.163, α 90.0, β 90.0, γ 90.0
Ir 2c 0.500 0.000 0.500
Ir 4e 0.250 0.250 0.000
Pb 2d 0.000 0.000 0.500
O 4i 0.500 0.673 0.000
O 8q 0.301 0.132 0.500
Ir has 4 or 6 O at 1.97–2.03 Å; Pb has 8 O at 2.39–2.57 Å.

The lowest states of the two searches for GaIrO3, in the potential:
group    atoms  Å³/atom  meV/atom
P63/mmc     10    10.40       0.0
P63/mmc     10    10.40       0.0
P-6m2       20    10.44      12.2
R3m          5    10.47      23.4
R3m          5    10.47      23.4
R-3m        10    10.47      24.3
R-3m        10    10.47      24.3
P-6m2       10    10.48      24.3
P-6m2       10    10.47      24.3
R3m         30    10.50      32.9
P-6m2       30    10.53      41.5
P63/mmc     10    10.55      49.9

The lowest of them:
P63/mmc; a 3.219, b 3.219, c 11.590, α 90.0, β 90.0, γ 120.0
Ga 2c 0.333 0.667 0.250
Ir 2a 0.000 0.000 0.500
O 4f 0.667 0.333 0.579
O 2d 0.333 0.667 0.750
Ga has 5 O at 1.86–1.98 Å; Ir has 6 O at 2.07 Å.

The lowest states of the two searches for Ga2IrO5, in the potential:
group  atoms  Å³/atom  meV/atom
Cm        24    10.39       0.0
Cm        24    10.39       0.0
C2/c      16     9.84       1.2
C2/c      16     9.84       1.2
Cm        24    10.40       1.4
Cm        24    10.40       1.4
Cm        24    10.39       2.2
Cm        24    10.39       2.2
C2/c      16    10.20       8.6
C2/c      16    10.20       8.6
P1        48    10.44      13.9
Cm        24    10.37      14.1

The lowest of them:
Cm; a 17.429, b 3.089, c 9.387, α 90.0, β 99.2, γ 90.0
Ga 2a 0.009 0.500 0.315
Ga 2a 0.179 0.000 0.389
Ga 2a 0.302 0.500 0.612
Ga 2a 0.173 0.500 0.071
Ga 2a 0.151 0.000 0.728
Ga 2a 0.342 0.500 0.289
Ir 2a 0.481 0.000 0.649
Ir 2a 0.309 0.000 0.952
Ir 2a 0.492 0.500 0.990
O 2a 0.265 0.500 0.403
O 2a 0.221 0.000 0.601
O 2a 0.398 0.000 0.310
O 2a 0.096 0.500 0.701
O 2a 0.296 0.500 0.090
O 2a 0.192 0.000 0.924
O 2a 0.064 0.500 0.000
O 2a 0.480 0.500 0.780
O 2a 0.005 0.000 0.204
O 2a 0.306 0.500 0.818
O 2a 0.180 0.000 0.189
O 2a 0.368 0.000 0.608
O 2a 0.112 0.500 0.398
O 2a 0.488 0.500 0.517
O 2a 0.421 0.000 0.984
Ga has 4 or 6 O at 1.81–2.14 Å; Ir has 6 O at 1.93–2.05 Å.

The lowest states of the two searches for Ga2IrPbO6, in the potential:
group  atoms  Å³/atom  meV/atom
Cm        30    11.54       0.0
P1        30    11.56       2.5
Cm        10    11.58       3.7
Cm        10    11.58       3.7
P1        30    11.55       3.8
P1        30    11.54       4.0
P1        30    11.55       4.5
P2/m      20    11.47       6.3
P1        20    11.55       6.3
P1        20    11.56       6.9
P1        20    11.54       7.5
P-1       20    13.82      10.9

The lowest of them:
Cm; a 12.892, b 9.269, c 6.451, α 90.0, β 116.1, γ 90.0
Ga 4b 0.824 0.333 0.820
Ga 2a 0.067 0.500 0.228
Ga 4b 0.073 0.342 0.743
Ga 2a 0.323 0.500 0.822
Ir 4b 0.063 0.831 0.230
Ir 2a 0.569 0.500 0.737
Pb 2a 0.841 0.500 0.327
Pb 4b 0.326 0.332 0.316
O 2a 0.095 0.500 0.953
O 4b 0.950 0.339 0.113
O 2a 0.744 0.500 0.824
O 4b 0.168 0.336 0.358
O 2a 0.042 0.500 0.521
O 4b 0.891 0.333 0.622
O 4b 0.087 0.829 0.946
O 4b 0.246 0.333 0.827
O 4b 0.048 0.829 0.526
O 2a 0.451 0.500 0.113
O 2a 0.664 0.500 0.350
O 2a 0.394 0.500 0.626
Ga has 4 or 6 O at 1.84–2.12 Å; Ir has 6 O at 1.97–2.07 Å; Pb has 4 O at 2.18–2.56 Å.

The lowest states of the two searches for Ga2Pb2O5, in the potential:
group  atoms  Å³/atom  meV/atom
C2/c      18    14.10       0.0
Cc        18    13.93       2.8
C2/c      18    13.69       3.4
P2/c      18    13.75       6.2
Pc        18    15.50      21.9
P-1       18    15.32      22.3
P-1       18    15.32      22.3
Cc        18    14.66      27.8
Pc        18    16.17      28.8
P1        18    15.11      30.4
Cc        18    15.52      31.9
Pc        18    16.09      32.2

The lowest of them:
C2/c; a 19.047, b 5.102, c 5.317, α 90.0, β 100.7, γ 90.0
Ga 8f 0.039 0.752 0.501
Pb 8f 0.333 0.252 0.313
O 4e 0.000 0.552 0.750
O 8f 0.443 0.598 0.844
O 8f 0.137 0.352 0.062
Ga has 6 O at 1.91–2.10 Å; Pb has 3 O at 2.19–2.24 Å.
